# A shear to the peak of the stress for F1-1: Li20Zr2Ti

Its self-consistent runs, the preliminary ones and those for corrections included. Energies and band edges depend on the cutoff and k-points, and different programs and functionals share no zero
| Program | Functional | Cutoff (eV) | Cell | Å³/atom | k-points | Energy (eV) | Pressure (GPa) | Largest force (eV/Å) |
| --- | --- | --- | --- | --- | --- | --- | --- | --- |
| Our DFT code | r2scan+rvv10 | 500 | Li20Zr2Ti1 | 20.730 | 71 | −14991.21920 | 0.000 | 0.0001 |
| Our DFT code | r2scan+rvv10 | 500 | Li20Zr2Ti1 | 20.788 | 114 | −14991.20926 | 0.000 | 0.0025 |
| Our DFT code | r2scan+rvv10 | 500 | Li20Zr2Ti1 | 20.788 | 105 | −14991.18930 | 0.003 | 0.0004 |
| Our DFT code | r2scan+rvv10 | 500 | Li20Zr2Ti1 | 20.996 | 105 | −14991.18160 | −0.193 | 0.0002 |
| Our DFT code | r2scan+rvv10 | 500 | Li20Zr2Ti1 | 20.996 | 105 | −14991.18569 | −0.141 | 0.0011 |
| Our DFT code | r2scan+rvv10 | 500 | Li20Zr2Ti1 | 20.996 | 105 | −14991.18578 | −0.191 | 0.0002 |
| Our DFT code | r2scan+rvv10 | 500 | Li20Zr2Ti1 | 20.788 | 105 | −14991.18898 | 0.002 | 0.0002 |
| Our DFT code | r2scan+rvv10 | 500 | Li20Zr2Ti1 | 20.788 | 105 | −14991.18833 | 0.003 | 0.0001 |
| Our DFT code | r2scan+rvv10 | 500 | Li20Zr2Ti1 | 20.778 | 105 | −14991.19012 | 0.001 | 0.0010 |
| Our DFT code | r2scan+rvv10 | 500 | Li20Zr2Ti1 | 20.746 | 105 | −14991.16873 | −0.017 | 0.0010 |
| Our DFT code | r2scan+rvv10 | 500 | Li20Zr2Ti1 | 20.797 | 105 | −14991.17640 | 0.003 | 0.0003 |
| Our DFT code | r2scan+rvv10 | 500 | Li20Zr2Ti1 | 20.804 | 105 | −14991.17639 | −0.002 | 0.0019 |
| Our DFT code | r2scan+rvv10 | 500 | Li20Zr2Ti1 | 20.836 | 105 | −14991.13572 | −0.038 | 0.0001 |
| Our DFT code | r2scan+rvv10 | 500 | Li20Zr2Ti1 | 20.798 | 105 | −14991.13666 | 0.009 | 0.0005 |
| Our DFT code | r2scan+rvv10 | 500 | Li20Zr2Ti1 | 20.813 | 105 | −14991.13665 | 0.003 | 0.0005 |
| Our DFT code | r2scan+rvv10 | 500 | Li20Zr2Ti1 | 20.815 | 105 | −14991.13666 | −0.000 | 0.0008 |
| Our DFT code | r2scan+rvv10 | 500 | Li20Zr2Ti1 | 20.820 | 105 | −14991.09373 | 0.003 | 0.0012 |
| Our DFT code | r2scan+rvv10 | 500 | Li20Zr2Ti1 | 20.858 | 105 | −14991.09380 | 0.009 | 0.0019 |
| Our DFT code | r2scan+rvv10 | 500 | Li20Zr2Ti1 | 20.855 | 105 | −14991.09417 | −0.001 | 0.0004 |
| Our DFT code | r2scan+rvv10 | 500 | Li20Zr2Ti1 | 20.885 | 105 | −14991.02117 | 0.023 | 0.0001 |
| Our DFT code | r2scan+rvv10 | 500 | Li20Zr2Ti1 | 20.921 | 105 | −14991.04944 | 0.018 | 0.0005 |
| Our DFT code | r2scan+rvv10 | 500 | Li20Zr2Ti1 | 21.054 | 105 | −14991.04863 | −0.075 | 0.0003 |
| Our DFT code | r2scan+rvv10 | 500 | Li20Zr2Ti1 | 20.947 | 105 | −14991.04986 | −0.002 | 0.0002 |
| Our DFT code | r2scan+rvv10 | 500 | Li20Zr2Ti1 | 20.942 | 105 | −14991.04997 | 0.002 | 0.0017 |
| Our DFT code | r2scan+rvv10 | 500 | Li20Zr2Ti1 | 20.942 | 105 | −14991.05014 | −0.001 | 0.0020 |
